# Phonons of GeF2 in DFT: Np5Ge4F28

Calculated with VASP (r²SCAN+rVV10) and phonopy.

## The displacements

| Run | Atom | Displacement (Å) | Energy above the undisplaced cell (meV) | Restoring force over displacement (eV/Å²) | Electronic steps |
| --- | --- | --- | --- | --- | --- |
| 1 | F 1 | −0.0085 −0.0097 −0.0152 | 2.19 | 11.945 | 14 |
| 2 | F 1 | −0.0085 −0.0097 0.0153 | 0.58 | 2.458 | 12 |
| 3 | F 1 | −0.0080 0.0183 −0.0000 | 0.63 | 2.863 | 12 |
| 4 | F 7 | −0.0085 −0.0097 −0.0152 | 0.38 | 2.372 | 11 |
| 5 | F 7 | −0.0085 −0.0097 0.0153 | 2.27 | 10.604 | 11 |
| 6 | F 7 | −0.0080 0.0183 −0.0000 | 0.52 | 2.895 | 11 |
| 7 | F 13 | −0.0085 −0.0097 −0.0152 | 1.51 | 7.587 | 11 |
| 8 | F 13 | −0.0085 −0.0097 0.0153 | 0.61 | 3.410 | 11 |
| 9 | F 13 | −0.0080 0.0183 −0.0000 | 1.00 | 4.885 | 15 |
| 10 | F 19 | −0.0085 −0.0097 −0.0152 | 0.67 | 3.300 | 13 |
| 11 | F 19 | −0.0085 −0.0097 0.0153 | 1.60 | 8.097 | 11 |
| 12 | F 19 | −0.0080 0.0183 −0.0000 | 0.99 | 4.949 | 14 |
| 13 | F 25 | −0.0085 −0.0097 −0.0152 | 1.00 | 5.974 | 11 |
| 14 | F 25 | −0.0085 −0.0097 0.0153 | 0.56 | 3.305 | 11 |
| 15 | F 25 | −0.0080 0.0183 −0.0000 | 1.42 | 6.990 | 14 |
| 16 | F 31 | −0.0085 −0.0097 −0.0152 | 0.70 | 3.271 | 11 |
| 17 | F 31 | −0.0085 −0.0097 0.0153 | 1.35 | 5.698 | 14 |
| 18 | F 31 | −0.0080 0.0183 −0.0000 | 1.36 | 7.338 | 5 |
| 19 | F 37 | −0.0085 −0.0097 −0.0152 | 0.44 | 2.503 | 14 |
| 20 | F 37 | −0.0085 −0.0097 0.0153 | 1.97 | 10.809 | 14 |
| 21 | F 37 | −0.0080 0.0183 −0.0000 | 0.78 | 3.912 | 11 |
| 22 | F 43 | −0.0085 −0.0097 −0.0152 | 2.15 | 9.801 | 11 |
| 23 | F 43 | −0.0085 −0.0097 0.0153 | 0.49 | 2.403 | 11 |
| 24 | F 43 | −0.0080 0.0183 −0.0000 | 0.76 | 3.912 | 14 |
| 25 | Ge 49 | −0.0085 −0.0097 −0.0152 | 2.66 | 14.755 | 15 |
| 26 | Ge 49 | −0.0085 −0.0097 0.0153 | 2.17 | 12.941 | 11 |
| 27 | Ge 49 | −0.0080 0.0183 −0.0000 | 0.99 | 4.727 | 11 |
| 28 | Ge 55 | −0.0085 −0.0097 −0.0152 | 2.94 | 13.281 | 11 |
| 29 | Ge 55 | −0.0085 −0.0097 0.0153 | 3.34 | 15.176 | 11 |
| 30 | Ge 55 | −0.0080 0.0183 −0.0000 | 0.86 | 4.866 | 11 |
| 31 | Ge 61 | −0.0085 −0.0097 −0.0152 | 2.22 | 12.808 | 11 |
| 32 | Ge 61 | −0.0085 −0.0097 0.0153 | 1.77 | 7.490 | 13 |
| 33 | Ge 61 | −0.0080 0.0183 −0.0000 | 3.41 | 14.711 | 14 |
| 34 | Ge 67 | −0.0085 −0.0097 −0.0152 | 1.61 | 8.130 | 15 |
| 35 | Ge 67 | −0.0085 −0.0097 0.0153 | 2.51 | 11.211 | 11 |
| 36 | Ge 67 | −0.0080 0.0183 −0.0000 | 2.35 | 14.177 | 11 |
| 37 | F 1 | 0.0085 0.0097 0.0152 | 2.30 | 10.535 | 15 |
| 38 | F 1 | 0.0085 0.0097 −0.0153 | 0.35 | 2.343 | 11 |
| 39 | F 1 | 0.0080 −0.0183 0.0000 | 0.49 | 2.840 | 11 |
| 40 | F 7 | 0.0085 0.0097 0.0152 | 0.57 | 2.458 | 12 |
| 41 | F 7 | 0.0085 0.0097 −0.0153 | 2.21 | 11.921 | 11 |
| 42 | F 7 | 0.0080 −0.0183 0.0000 | 0.60 | 2.870 | 11 |
| 43 | F 13 | 0.0085 0.0097 0.0152 | 1.60 | 8.104 | 14 |
| 44 | F 13 | 0.0085 0.0097 −0.0153 | 0.69 | 3.363 | 11 |
| 45 | F 13 | 0.0080 −0.0183 0.0000 | 0.95 | 4.909 | 11 |
| 46 | F 19 | 0.0085 0.0097 0.0152 | 0.66 | 3.437 | 11 |
| 47 | F 19 | 0.0085 0.0097 −0.0153 | 1.51 | 7.545 | 14 |
| 48 | F 19 | 0.0080 −0.0183 0.0000 | 0.97 | 4.834 | 14 |
| 49 | F 25 | 0.0085 0.0097 0.0152 | 1.28 | 5.710 | 11 |
| 50 | F 25 | 0.0085 0.0097 −0.0153 | 0.72 | 3.274 | 14 |
| 51 | F 25 | 0.0080 −0.0183 0.0000 | 1.41 | 7.338 | 11 |
| 52 | F 31 | 0.0085 0.0097 0.0152 | 0.61 | 3.287 | 14 |
| 53 | F 31 | 0.0085 0.0097 −0.0153 | 0.97 | 6.002 | 11 |
| 54 | F 31 | 0.0080 −0.0183 0.0000 | 1.46 | 6.981 | 13 |
| 55 | F 37 | 0.0085 0.0097 0.0152 | 0.50 | 2.403 | 11 |
| 56 | F 37 | 0.0085 0.0097 −0.0153 | 2.14 | 9.794 | 14 |
| 57 | F 37 | 0.0080 −0.0183 0.0000 | 0.76 | 3.913 | 12 |
| 58 | F 43 | 0.0085 0.0097 0.0152 | 1.92 | 10.760 | 11 |
| 59 | F 43 | 0.0085 0.0097 −0.0153 | 0.45 | 2.517 | 12 |
| 60 | F 43 | 0.0080 −0.0183 0.0000 | 0.82 | 3.893 | 13 |
| 61 | Ge 49 | 0.0085 0.0097 0.0152 | 3.35 | 15.135 | 11 |
| 62 | Ge 49 | 0.0085 0.0097 −0.0153 | 3.01 | 13.290 | 11 |
| 63 | Ge 49 | 0.0080 −0.0183 0.0000 | 0.83 | 4.849 | 13 |
| 64 | Ge 55 | 0.0085 0.0097 0.0152 | 2.25 | 12.911 | 13 |
| 65 | Ge 55 | 0.0085 0.0097 −0.0153 | 2.69 | 14.754 | 14 |
| 66 | Ge 55 | 0.0080 −0.0183 0.0000 | 0.95 | 4.735 | 11 |
| 67 | Ge 61 | 0.0085 0.0097 0.0152 | 2.57 | 11.226 | 12 |
| 68 | Ge 61 | 0.0085 0.0097 −0.0153 | 1.48 | 8.155 | 11 |
| 69 | Ge 61 | 0.0080 −0.0183 0.0000 | 2.39 | 14.165 | 13 |
| 70 | Ge 67 | 0.0085 0.0097 0.0152 | 1.64 | 7.530 | 11 |
| 71 | Ge 67 | 0.0085 0.0097 −0.0153 | 2.28 | 12.811 | 11 |
| 72 | Ge 67 | 0.0080 −0.0183 0.0000 | 3.45 | 14.708 | 13 |

## The run that the report quotes

```
DAV:   5    -0.615336131950E+03   -0.14853E-02   -0.23775E-02  1224   0.157E+00    0.180E-01
DAV:   6    -0.615336245360E+03   -0.11341E-03   -0.64128E-03  1296   0.640E-01    0.126E-01
DAV:   7    -0.615336300647E+03   -0.55287E-04   -0.17764E-03  1272   0.258E-01    0.974E-02
DAV:   8    -0.615336163796E+03    0.13685E-03   -0.25293E-04  1376   0.276E-01    0.291E-02
DAV:   9    -0.615336170195E+03   -0.63985E-05   -0.53772E-04  1248   0.118E-01    0.293E-02
DAV:  10    -0.615336172091E+03   -0.18963E-05   -0.60788E-05   888   0.458E-02    0.287E-02
DAV:  11    -0.615336170652E+03    0.14394E-05   -0.55004E-06   624   0.163E-02
   1 F= -.61533617E+03 E0= -.61533617E+03  d E =-.443643E-22
```

```
  FREE ENERGIE OF THE ION-ELECTRON SYSTEM (eV)
  ---------------------------------------------------
  free  energy   TOTEN  =      -615.33617065 eV

  energy  without entropy=     -615.33617065  energy(sigma->0) =     -615.33617065
 POSITION                                       TOTAL-FORCE (eV/Angst)
 -----------------------------------------------------------------------------------
     -8.74537     -5.89400      2.24796         0.003467      0.001188      0.000353
     -8.74291      4.31689      2.23696         0.181587      0.054972      0.143676
     -4.27534      4.31643      2.23303         0.000340     -0.003076     -0.004318
     -8.74414     -0.78855      2.24246         0.005395      0.000175      0.000060
     -4.27657     -0.78901      2.23853         0.003831     -0.004625     -0.002220
     -8.74798      4.30691     -5.77233         0.001457     -0.002683     -0.005117
     -2.42508     -1.76308     -1.76760         0.004917      0.006496     -0.006803
     -6.88636      3.35280      6.24011        -0.003568      0.001826     -0.002056
     -6.89265     -1.76263     -1.76367        -0.000308      0.002171     -0.002134
     -6.88759     -1.75265      6.24562        -0.001815      0.001320     -0.001593
     -6.89388     -6.86807     -1.75816        -0.000596      0.000003     -0.010358
     -6.89143      3.34282     -1.76917         0.001316      0.005159     -0.002691
     -9.12146      1.77016      5.78164        -0.005388      0.002839     -0.001060
     -9.12775     -3.34527     -2.22215        -0.005469      0.000489     -0.001763
     -4.66018     -3.34572     -2.22608        -0.001110     -0.001091      0.001023
     -4.65512     -3.33574      5.78321        -0.007996     -0.000101     -0.006370
     -9.12652      1.76018     -2.22765        -0.004289     -0.001146     -0.004212
     -4.65895      1.75972     -2.23158        -0.000782     -0.001930      0.000088
    -10.97688      0.79373      1.78032        -0.000004     -0.003359      0.002731
     -6.50931      0.79328      1.77639         0.002520     -0.000752      0.001798
     -2.04174      0.79282      1.77246         0.004012     -0.001570     -0.001125
     -6.51054     -4.31217      1.78189         0.023230      0.011367      0.000492
     -6.50808      5.89872      1.77088        -0.004370      0.000014      0.002472
     -6.51437      0.78330     -6.23290         0.003293      0.000301     -0.000600
     -8.60351     -7.72338      0.28928        -0.010317     -0.003960      0.002191
     -8.60105      2.48751      0.27827         0.013429     -0.017789     -0.004224
     -4.13348      2.48705      0.27434        -0.010163     -0.001201      0.002874
     -8.60228     -2.61793      0.28377        -0.007740     -0.002626      0.004149
     -4.13471     -2.61839      0.27984        -0.009868     -0.001537      0.006613
     -4.13226      7.59250      0.26884        -0.007199     -0.004848      0.000969
     -7.03621      5.16814     -3.72985         0.010793      0.004021      0.002396
     -7.03237      0.07267      4.28494         0.005790      0.006269     -0.001855
     -7.03866     -5.04275     -3.71885         0.003771      0.008422     -0.003184
     -7.03360     -5.03277      4.29044         0.009035      0.006022     -0.002786
     -7.03114      5.17812      4.27943         0.001334      0.008079     -0.007448
     -7.03743      0.06269     -3.72435         0.007552      0.004424     -0.001863
     -0.33308     -0.06595     -0.27291        -0.011442     -0.006104      0.004430
     -9.26822     -0.06503     -0.26504        -0.008086     -0.008591      0.004656
     -4.80065     -0.06549     -0.26897        -0.004321     -0.004321      0.004212
     -9.26945     -5.17048     -0.25954        -0.005957     -0.002535      0.002691
     -4.80188     -5.17093     -0.26347         0.016292      0.021632      0.012093
     -4.79943      5.03995     -0.27448        -0.007120     -0.004726      0.004585
    -10.83293      2.62469      3.73713         0.012043      0.006849      0.011751
     -6.36536      2.62423      3.73320         0.002579      0.004740      0.002723
     -6.37165     -2.49119     -4.27058         0.005093      0.003848      0.004338
     -6.36659     -2.48121      3.73871         0.004396     -0.000131      0.001413
    -10.83799      2.61471     -4.27215        -0.007429     -0.010572     -0.006582
     -6.37042      2.61425     -4.27608         0.004843      0.003148      0.003879
     -5.57645     -6.31685      1.02320        -0.269430     -0.126399     -0.185050
     -5.58252      3.88429      0.99695        -0.003693     -0.038960      0.003706
     -5.58880     -1.23113     -7.00683        -0.026684     -0.008066      0.010376
     -5.58374     -1.22115      1.00245        -0.033365     -0.001341      0.010543
     -1.11617     -1.22161      0.99852        -0.031046     -0.015816      0.005335
    -10.05131     -1.22069      1.00638        -0.014473     -0.029959      0.004284
    -10.04842      3.78327      5.00553         0.022500      0.006165      0.016577
    -10.05471     -1.33215     -2.99825         0.038226     -0.000603      0.017226
     -5.58714     -1.33261     -3.00219         0.008673      0.031440      0.006459
     -5.58208     -1.32263      5.00710         0.013868      0.033708      0.010774
    -10.05349      3.77329     -3.00376         0.030287      0.014655      0.025575
     -5.58592      3.77283     -3.00769         0.026334      0.001484      0.012275
     -3.35346     -3.77770     -0.98877         0.016084     -0.029887     -0.017642
     -7.81474      1.33818      7.01895         0.023976     -0.023876     -0.015177
     -7.82103     -3.77724     -0.98483         0.013470     -0.038749     -0.010136
     -3.35223      1.32775     -0.99427         0.008750     -0.033090     -0.009038
     -7.82226     -8.88268     -0.97933         0.035610     -0.008214     -0.007158
     -7.81980      1.32820     -0.99034         0.010453     -0.008629     -0.000283
     -7.81875      6.32393     -5.00112        -0.019533      0.021036     -0.018436
     -7.81491      1.22847      3.01366        -0.006607      0.026664     -0.007673
     -3.34734      1.22801      3.00973        -0.017994      0.025200     -0.009734
     -7.81614     -3.87698      3.01917        -0.038716      0.030423     -0.001370
     -7.81369      6.33391      3.00816         0.013102      0.059970      0.012011
     -7.81997      1.21849     -4.99562        -0.006771      0.036341     -0.001735
 -----------------------------------------------------------------------------------
    total drift:                               -0.005304      0.011040     -0.176536
```

## Frequencies at the wave vectors that the supercell holds, in THz

(−0.333, 0.333, 0.000): 1.16 1.40 1.55 1.90 2.04 2.08 2.50 2.55 2.90 3.23 3.42 3.72 4.14 4.33 4.46 4.62 4.64 5.18 5.60 5.71 6.04 6.21 6.41 6.62 7.38 7.40 8.11 8.27 11.40 11.78 12.41 12.78 14.43 15.15 15.45 16.37

(−0.333, −0.167, 0.500): 1.42 1.44 1.62 1.71 2.02 2.08 2.56 2.60 2.87 2.96 3.49 3.50 3.95 3.96 4.44 4.45 4.77 4.79 5.56 5.59 6.05 6.07 6.92 6.93 7.40 7.43 7.86 7.86 11.52 11.54 12.49 12.51 14.70 14.73 16.50 16.52

(0.000, 0.500, 0.500): 1.57 1.59 1.76 1.77 2.31 2.37 2.43 2.50 2.90 2.95 3.24 3.33 4.34 4.36 4.49 4.50 5.32 5.32 5.68 5.69 6.20 6.23 6.84 6.86 7.39 7.42 7.54 7.56 12.44 12.47 12.48 12.50 14.32 14.33 16.28 16.32

Further known sources of error: the electrons' incomplete convergence; the phonons' missing dipole–dipole term.
